# A search under pressure: Y12ZnSn4

DFT here is VASP in r²SCAN+rVV10.

S1 at 5 GPa, as DFT relaxed it:
C2/m; a 13.834, b 9.499, c 7.899, α 90.0, β 119.2, γ 90.0
Y 8j 0.787 0.311 0.732
Y 8j 0.054 0.675 0.735
Y 4i 0.578 0.500 0.396
Y 4i 0.309 0.500 0.016
Zn 2b 0.000 0.500 0.000
Sn 4g 0.000 0.159 0.000
Sn 4i 0.176 0.500 0.554
Y has 11 to 13 neighbours at 2.99–3.88 Å; Zn has 8 neighbours at 3.04–3.21 Å; Sn has 9 or 10 neighbours at 2.99–3.32 Å.

VASP's OSZICAR for S1 at 5 GPa, and the stress from its OUTCAR, to which the script adds a correction for the finite basis (the Pulay stress):
       N       E                     dE             d eps       ncg     rms          rms(c)
DAV:   1    -0.355119168756E+03   -0.35512E+03   -0.57525E+00 17320   0.176E+01    0.478E+00
DAV:   2    -0.355119644838E+03   -0.47608E-03   -0.49394E-01 17848   0.115E+01    0.423E+00
DAV:   3    -0.355135197741E+03   -0.15553E-01   -0.19445E-01 19032   0.462E+00    0.216E+00
DAV:   4    -0.355142193039E+03   -0.69953E-02   -0.40925E-02 19032   0.204E+00    0.248E-01
DAV:   5    -0.355142504440E+03   -0.31140E-03   -0.10594E-02 18392   0.128E+00    0.150E-01
DAV:   6    -0.355142684661E+03   -0.18022E-03   -0.30479E-03 18952   0.584E-01    0.901E-02
DAV:   7    -0.355142749425E+03   -0.64763E-04   -0.97984E-04 19024   0.265E-01    0.275E-02
DAV:   8    -0.355142764464E+03   -0.15040E-04   -0.29945E-04 13880   0.181E-01    0.131E-02
DAV:   9    -0.355142759776E+03    0.46881E-05   -0.96807E-05 12112   0.110E-01    0.707E-03
DAV:  10    -0.355142758379E+03    0.13976E-05   -0.29089E-05  8992   0.541E-02
   1 F= -.35514276E+03 E0= -.35511063E+03  d E =-.642545E-01
  in kB      49.55224    50.82677    48.65944    -0.00000     0.00000     0.11882
  external pressure =       49.68 kB  Pullay stress =        0.00 kB

S2 at 5 GPa, as DFT relaxed it:
P1; a 7.926, b 8.352, c 15.367, α 100.2, β 94.9, γ 113.4
Y 0.001 0.484 0.321
Y 0.405 0.287 0.591
Y 0.165 0.067 0.829
Y 0.988 0.181 0.645
Y 0.972 0.366 0.878
Y 0.227 0.940 0.415
Y 0.541 0.033 0.731
Y 0.377 0.469 0.019
Y 0.713 0.640 0.239
Y 0.848 0.657 0.034
Y 0.239 0.755 0.184
Y 0.812 0.831 0.470
Y 0.503 0.477 0.818
Y 0.896 0.297 0.093
Y 0.675 0.085 0.330
Y 0.492 0.186 0.147
Y 0.468 0.370 0.376
Y 0.721 0.924 0.912
Y 0.032 0.043 0.233
Y 0.863 0.461 0.519
Y 0.207 0.636 0.743
Y 0.352 0.657 0.544
Y 0.751 0.750 0.686
Y 0.301 0.824 0.966
Zn 0.609 0.059 0.531
Zn 0.929 0.703 0.853
Sn 0.578 0.231 0.938
Sn 0.436 0.720 0.360
Sn 0.780 0.402 0.704
Sn 0.629 0.880 0.119
Sn 0.075 0.238 0.443
Sn 0.279 0.409 0.202
Sn 0.143 0.883 0.617
Sn 0.104 0.062 0.030
Y has 10 to 13 neighbours at 2.96–4.09 Å; Zn has 8 or 9 neighbours at 2.84–3.21 Å; Sn has 8 to 10 neighbours at 2.84–3.39 Å.

VASP's OSZICAR for S2 at 5 GPa, and the stress from its OUTCAR, to which the script adds a correction for the finite basis (the Pulay stress):
       N       E                     dE             d eps       ncg     rms          rms(c)
DAV:   1    -0.712341572332E+03   -0.71234E+03   -0.15050E+01 34088   0.336E+01    0.157E+01
DAV:   2    -0.719702971232E+03   -0.73614E+01   -0.21671E+01 34984   0.345E+01    0.356E+01
DAV:   3    -0.709509012834E+03    0.10194E+02   -0.10986E+01 36224   0.285E+01    0.568E+00
DAV:   4    -0.710159937480E+03   -0.65092E+00   -0.15630E+00 36112   0.670E+00    0.697E+00
DAV:   5    -0.710198970035E+03   -0.39033E-01   -0.25826E-01 36328   0.355E+00    0.794E+00
DAV:   6    -0.710207020011E+03   -0.80500E-02   -0.76439E-02 36264   0.242E+00    0.723E+00
DAV:   7    -0.710165970450E+03    0.41050E-01   -0.29013E-01 34872   0.392E+00    0.315E+00
DAV:   8    -0.710159728547E+03    0.62419E-02   -0.11446E-01 35600   0.290E+00    0.338E+00
DAV:   9    -0.710161142481E+03   -0.14139E-02   -0.37016E-02 36224   0.119E+00    0.335E+00
DAV:  10    -0.710160779974E+03    0.36251E-03   -0.88641E-03 36320   0.674E-01    0.315E+00
DAV:  11    -0.710159587143E+03    0.11928E-02   -0.10544E-02 35024   0.931E-01    0.217E+00
DAV:  12    -0.710161203819E+03   -0.16167E-02   -0.81723E-03 34856   0.815E-01    0.161E+00
DAV:  13    -0.710161174776E+03    0.29042E-04   -0.19246E-03 36280   0.287E-01    0.146E+00
DAV:  14    -0.710161226536E+03   -0.51760E-04   -0.55322E-04 25272   0.260E-01    0.130E+00
DAV:  15    -0.710160671756E+03    0.55478E-03   -0.27818E-03 32192   0.383E-01    0.336E-01
DAV:  16    -0.710160835570E+03   -0.16381E-03   -0.72408E-04 35280   0.184E-01    0.300E-01
DAV:  17    -0.710160886959E+03   -0.51389E-04   -0.11243E-04 20384   0.857E-02    0.332E-01
DAV:  18    -0.710160671673E+03    0.21529E-03   -0.38042E-04 25512   0.155E-01    0.154E-01
DAV:  19    -0.710160627843E+03    0.43831E-04   -0.30039E-04 26360   0.123E-01    0.138E-01
DAV:  20    -0.710160629188E+03   -0.13456E-05   -0.37112E-05 15624   0.793E-02
   1 F= -.71016063E+03 E0= -.71009740E+03  d E =-.126462E+00
  in kB      50.07850    49.55950    49.64578    -0.10121     0.13750     0.12323
  external pressure =       49.76 kB  Pullay stress =        0.00 kB

S3 at 5 GPa, as DFT relaxed it:
C2; a 13.738, b 9.485, c 15.150, α 90.0, β 113.6, γ 90.0
Y 4c 0.191 0.894 0.139
Y 4c 0.187 0.756 0.634
Y 4c 0.316 0.758 0.869
Y 4c 0.315 0.906 0.371
Y 4c 0.924 0.885 0.137
Y 4c 0.921 0.767 0.635
Y 4c 0.576 0.774 0.870
Y 4c 0.423 0.887 0.637
Y 4c 0.201 0.078 0.509
Y 4c 0.201 0.575 0.008
Y 4c 0.119 0.082 0.698
Y 4c 0.117 0.573 0.195
Zn 2a 0.000 0.428 0.000
Zn 2b 0.000 0.582 0.500
Sn 2a 0.000 0.727 0.000
Sn 4c 0.602 0.079 0.777
Sn 4c 0.103 0.078 0.282
Sn 2b 0.500 0.736 0.500
Sn 2b 0.000 0.920 0.500
Sn 2a 0.000 0.074 0.000
Y has 11 to 13 neighbours at 2.95–3.89 Å; Zn has 8 or 9 neighbours at 2.84–3.26 Å; Sn has 8 to 10 neighbours at 2.84–3.39 Å.

VASP's OSZICAR for S3 at 5 GPa, and the stress from its OUTCAR, to which the script adds a correction for the finite basis (the Pulay stress):
       N       E                     dE             d eps       ncg     rms          rms(c)
DAV:   1    -0.710415080406E+03   -0.71042E+03   -0.94847E+00 32448   0.222E+01    0.730E+00
DAV:   2    -0.710583221261E+03   -0.16814E+00   -0.37986E+00 34920   0.199E+01    0.851E+00
DAV:   3    -0.710078636759E+03    0.50458E+00   -0.13531E+00 36224   0.112E+01    0.457E+00
DAV:   4    -0.710133051141E+03   -0.54414E-01   -0.34227E-01 36184   0.322E+00    0.505E+00
DAV:   5    -0.710141652748E+03   -0.86016E-02   -0.78753E-02 36248   0.216E+00    0.644E+00
DAV:   6    -0.710148173439E+03   -0.65207E-02   -0.20865E-01 34520   0.392E+00    0.192E+00
DAV:   7    -0.710150918292E+03   -0.27449E-02   -0.44358E-02 36128   0.206E+00    0.179E+00
DAV:   8    -0.710151830427E+03   -0.91213E-03   -0.10569E-02 36032   0.754E-01    0.173E+00
DAV:   9    -0.710151631497E+03    0.19893E-03   -0.34573E-03 36328   0.444E-01    0.164E+00
DAV:  10    -0.710148971681E+03    0.26598E-02   -0.10556E-02 33400   0.120E+00    0.857E-01
DAV:  11    -0.710148985108E+03   -0.13427E-04   -0.44119E-03 36168   0.561E-01    0.662E-01
DAV:  12    -0.710149060588E+03   -0.75480E-04   -0.82728E-04 36008   0.196E-01    0.643E-01
DAV:  13    -0.710149072139E+03   -0.11551E-04   -0.20598E-04 21568   0.972E-02    0.639E-01
DAV:  14    -0.710149054852E+03    0.17288E-04   -0.91365E-05 16688   0.720E-02    0.618E-01
DAV:  15    -0.710148964594E+03    0.90258E-04   -0.15689E-03 25832   0.440E-01    0.316E-01
DAV:  16    -0.710148963334E+03    0.12601E-05   -0.78612E-04 33064   0.165E-01    0.264E-01
DAV:  17    -0.710148918203E+03    0.45131E-04   -0.39295E-05 15320   0.785E-02    0.249E-01
DAV:  18    -0.710148820961E+03    0.97242E-04   -0.14275E-04 23352   0.838E-02    0.202E-01
DAV:  19    -0.710148801818E+03    0.19142E-04   -0.78699E-05 19248   0.121E-01    0.131E-01
DAV:  20    -0.710148744692E+03    0.57126E-04   -0.31339E-04 22800   0.110E-01    0.139E-01
DAV:  21    -0.710148757049E+03   -0.12357E-04   -0.10101E-04 24016   0.848E-02    0.135E-01
DAV:  22    -0.710148759884E+03   -0.28353E-05   -0.10091E-05 13528   0.470E-02
   1 F= -.71014876E+03 E0= -.71009058E+03  d E =-.116359E+00
  in kB      49.80421    51.74415    49.45614    -0.00000    -0.00000    -0.08738
  external pressure =       50.33 kB  Pullay stress =        0.00 kB

Y2Zn at 5 GPa, as DFT relaxed it:
Pnma; a 6.602, b 4.885, c 8.800, α 90.0, β 90.0, γ 90.0
Y 4c 0.330 0.750 0.079
Y 4c 0.014 0.250 0.192
Zn 4c 0.768 0.750 0.099
Y has 11 or 12 neighbours at 2.87–3.59 Å; Zn has 7 neighbours at 2.87–3.05 Å.

VASP's OSZICAR for Y2Zn at 5 GPa, and the stress from its OUTCAR, to which the script adds a correction for the finite basis (the Pulay stress):
       N       E                     dE             d eps       ncg     rms          rms(c)
DAV:   1    -0.197752187048E+03   -0.19775E+03   -0.46175E+00 10288   0.196E+01    0.390E+00
DAV:   2    -0.197582435657E+03    0.16975E+00   -0.17646E+00 10896   0.162E+01    0.397E+00
DAV:   3    -0.197567937106E+03    0.14499E-01   -0.10913E-01 10168   0.439E+00    0.302E+00
DAV:   4    -0.197568936648E+03   -0.99954E-03   -0.48491E-02  9208   0.150E+00    0.474E-01
DAV:   5    -0.197567742543E+03    0.11941E-02   -0.71706E-03 10680   0.494E-01    0.271E-01
DAV:   6    -0.197567754472E+03   -0.11929E-04   -0.51771E-04 11032   0.149E-01    0.757E-02
DAV:   7    -0.197567750366E+03    0.41065E-05   -0.74071E-05  9664   0.516E-02    0.157E-02
DAV:   8    -0.197567744427E+03    0.59389E-05   -0.60238E-06  5216   0.181E-02    0.970E-03
DAV:   9    -0.197567736817E+03    0.76103E-05   -0.19196E-06  4632   0.200E-02    0.343E-03
DAV:  10    -0.197567736165E+03    0.65168E-06   -0.12063E-06  4608   0.145E-02
   1 F= -.19756774E+03 E0= -.19755779E+03  d E =-.199012E-01
  in kB      49.86945    50.80897    50.60348     0.00000     0.00000     0.00000
  external pressure =       50.43 kB  Pullay stress =        0.00 kB

Y5Sn3 at 5 GPa, as DFT relaxed it:
P63/mcm; a 8.773, b 8.773, c 6.375, α 90.0, β 90.0, γ 120.0
Y 6g 0.762 0.762 0.250
Y 4d 0.333 0.667 0.500
Sn 6g 0.605 0.605 0.750
Y has 14 or 15 neighbours at 3.02–3.81 Å; Sn has 9 neighbours at 3.02–3.47 Å.

VASP's OSZICAR for Y5Sn3 at 5 GPa, and the stress from its OUTCAR, to which the script adds a correction for the finite basis (the Pulay stress):
       N       E                     dE             d eps       ncg     rms          rms(c)
DAV:   1    -0.360511589706E+03   -0.36051E+03   -0.52533E+00  5840   0.156E+01    0.277E+00
DAV:   2    -0.360526516152E+03   -0.14926E-01   -0.38830E-01  6880   0.880E+00    0.320E+00
DAV:   3    -0.360531514703E+03   -0.49986E-02   -0.47967E-02  6776   0.193E+00    0.314E+00
DAV:   4    -0.360535339260E+03   -0.38246E-02   -0.18721E-02  7016   0.974E-01    0.186E+00
DAV:   5    -0.360541200873E+03   -0.58616E-02   -0.35557E-02  6640   0.129E+00    0.637E-01
DAV:   6    -0.360540889145E+03    0.31173E-03   -0.42532E-03  6504   0.761E-01    0.198E-01
DAV:   7    -0.360540917854E+03   -0.28709E-04   -0.10289E-03  6856   0.208E-01    0.104E-01
DAV:   8    -0.360540929786E+03   -0.11932E-04   -0.98895E-05  5352   0.976E-02    0.733E-02
DAV:   9    -0.360540909694E+03    0.20092E-04   -0.30588E-05  3792   0.593E-02    0.523E-02
DAV:  10    -0.360540889817E+03    0.19877E-04   -0.20635E-05  3808   0.493E-02    0.406E-02
DAV:  11    -0.360540882702E+03    0.71144E-05   -0.61376E-06  2952   0.276E-02    0.201E-02
DAV:  12    -0.360540882705E+03   -0.29431E-08   -0.36931E-06  2640   0.497E-02
   1 F= -.36054088E+03 E0= -.36051830E+03  d E =-.451713E-01
  in kB      49.23089    49.23089    48.94211    -0.00000     0.00000    -0.00000
  external pressure =       49.13 kB  Pullay stress =        0.00 kB

Y at 5 GPa, as DFT relaxed it:
P63/mmc; a 3.564, b 3.564, c 5.457, α 90.0, β 90.0, γ 120.0
Y 2c 0.333 0.667 0.250
Y has 12 neighbours at 3.42–3.56 Å.

VASP's OSZICAR for Y at 5 GPa, and the stress from its OUTCAR, to which the script adds a correction for the finite basis (the Pulay stress):
       N       E                     dE             d eps       ncg     rms          rms(c)
DAV:   1    -0.400126038852E+02   -0.40013E+02   -0.50898E-01  4176   0.381E+00    0.232E+00
DAV:   2    -0.400104228740E+02    0.21810E-02   -0.29441E-02  5888   0.782E-01    0.147E+00
DAV:   3    -0.400089257143E+02    0.14972E-02   -0.11706E-02  4512   0.544E-01    0.331E-01
DAV:   4    -0.400088131415E+02    0.11257E-03   -0.55376E-04  5392   0.123E-01    0.236E-01
DAV:   5    -0.400086361542E+02    0.17699E-03   -0.38628E-04  4560   0.904E-02    0.107E-01
DAV:   6    -0.400086350519E+02    0.11023E-05   -0.12865E-05  5600   0.180E-02    0.376E-02
DAV:   7    -0.400086350787E+02   -0.26831E-07   -0.11540E-06  5264   0.503E-03
   1 F= -.40008635E+02 E0= -.40003115E+02  d E =-.110402E-01
  in kB      45.34634    45.34634    46.26708     0.00000     0.00000     0.00000
  external pressure =       45.65 kB  Pullay stress =        0.00 kB
